# Excerpts of the DFT runs: Nb5Ag3Cl28

Calculated with VASP (r²SCAN+rVV10).

The nominal charges in Nb5Ag3Cl28 are Nb +5, Ag +1 and Cl -1.

VASP, the last line of OSZICAR for every state that had DFT:
polymorph S2, state S1, 36 atoms: 1 F= -.39728192E+03 E0= -.39728192E+03  d E =-.123246E-41
    E0 / atoms = -397.28192 / 36 = -11.03561 eV
polymorph S2, state S2, 36 atoms: 1 F= -.39727788E+03 E0= -.39727788E+03  d E =-.321609E-51
    E0 / atoms = -397.27788 / 36 = -11.03550 eV
polymorph S3, state S3, 36 atoms: 1 F= -.39722800E+03 E0= -.39722800E+03  d E =-.140779E-14
    E0 / atoms = -397.22800 / 36 = -11.03411 eV
polymorph S5, state S5, 36 atoms: 1 F= -.39721496E+03 E0= -.39721496E+03  d E =-.892050E-45
    E0 / atoms = -397.21496 / 36 = -11.03375 eV
polymorph S4, state S4, 36 atoms: 1 F= -.39720689E+03 E0= -.39720689E+03  d E =-.278163E-59
    E0 / atoms = -397.20689 / 36 = -11.03352 eV
polymorph S9, state S9, 36 atoms: 1 F= -.39715111E+03 E0= -.39715111E+03  d E =-.570418E-21
    E0 / atoms = -397.15111 / 36 = -11.03198 eV
polymorph S7, state S7, 36 atoms: 1 F= -.39712936E+03 E0= -.39712936E+03  d E =-.905351E-15
    E0 / atoms = -397.12936 / 36 = -11.03137 eV
polymorph S13, state S13, 36 atoms: 1 F= -.39708408E+03 E0= -.39708408E+03  d E =-.196038E-25
    E0 / atoms = -397.08408 / 36 = -11.03011 eV
polymorph S12, state S11, 36 atoms: 1 F= -.39705569E+03 E0= -.39705569E+03  d E =-.274017E-19
    E0 / atoms = -397.05569 / 36 = -11.02932 eV
polymorph S19, state S22, 36 atoms: 1 F= -.39704694E+03 E0= -.39704694E+03  d E =-.111217E-31
    E0 / atoms = -397.04694 / 36 = -11.02908 eV
polymorph S12, state S12, 36 atoms: 1 F= -.39704528E+03 E0= -.39704528E+03  d E =-.255147E-48
    E0 / atoms = -397.04528 / 36 = -11.02904 eV
polymorph S27, state S27, 36 atoms: 1 F= -.39704547E+03 E0= -.39704547E+03  d E =-.567126E-46
    E0 / atoms = -397.04547 / 36 = -11.02904 eV
polymorph S19, state S19, 36 atoms: 1 F= -.39703637E+03 E0= -.39703637E+03  d E =-.237709E-81
    E0 / atoms = -397.03637 / 36 = -11.02879 eV
polymorph S190, state S190, 36 atoms: 1 F= -.39685323E+03 E0= -.39685323E+03  d E =-.113278E-14
    E0 / atoms = -396.85323 / 36 = -11.02370 eV
polymorph S368, state S368, 36 atoms: 1 F= -.39673124E+03 E0= -.39673124E+03  d E =-.504267E-26
    E0 / atoms = -396.73124 / 36 = -11.02031 eV
polymorph S473, state S473, 36 atoms: 1 F= -.39647655E+03 E0= -.39647655E+03  d E =-.141883E-12
    E0 / atoms = -396.47655 / 36 = -11.01324 eV
The same for the competing phases that are in no reaction up to 1200 K:
AgCl (a lone molecule), 2 atoms: 1 F= -.23309711E+02 E0= -.23309711E+02  d E =-.561148E-47
    E0 / atoms = -23.30971 / 2 = -11.65486 eV

VASP's OSZICAR for state S2:
       N       E                     dE             d eps       ncg     rms          rms(c)
DAV:   1    -0.397471642573E+03   -0.39747E+03   -0.10839E+01  6432   0.171E+01    0.366E+01
DAV:   2    -0.397315048776E+03    0.15659E+00   -0.90655E-01  7296   0.651E+00    0.199E+01
DAV:   3    -0.397359148528E+03   -0.44100E-01   -0.37370E-01  7600   0.406E+00    0.778E+00
DAV:   4    -0.397274255879E+03    0.84893E-01   -0.10804E-01  6968   0.226E+00    0.361E+00
DAV:   5    -0.397277253968E+03   -0.29981E-02   -0.27643E-02  6936   0.849E-01    0.195E+00
DAV:   6    -0.397277826924E+03   -0.57296E-03   -0.43756E-03  7632   0.390E-01    0.135E+00
DAV:   7    -0.397278068647E+03   -0.24172E-03   -0.13001E-03  7160   0.235E-01    0.111E+00
DAV:   8    -0.397277911789E+03    0.15686E-03   -0.53438E-04  7072   0.105E-01    0.214E-01
DAV:   9    -0.397277898152E+03    0.13637E-04   -0.89273E-05  5376   0.295E-02    0.158E-01
DAV:  10    -0.397277880879E+03    0.17273E-04   -0.25251E-05  3752   0.231E-02    0.863E-02
DAV:  11    -0.397277880617E+03    0.26226E-06   -0.86258E-05  5744   0.260E-02
   1 F= -.39727788E+03 E0= -.39727788E+03  d E =-.321609E-51

VASP's OUTCAR for state S2, positions and forces, with the atoms in the order Cl Cl Cl Cl Cl Cl Cl Cl Cl Cl Cl Cl Cl Cl Cl Cl Cl Cl Cl Cl Cl Cl Cl Cl Cl Cl Cl Cl Nb Nb Nb Nb Nb Ag Ag Ag:
 POSITION                                       TOTAL-FORCE (eV/Angst)
 -----------------------------------------------------------------------------------
      0.77357      8.65195      9.57053         0.005375      0.010568     -0.019763
      5.22474      1.00533      4.36297         0.002544      0.016486      0.001595
     -0.85998     10.10822      5.32592        -0.004751     -0.004211      0.014753
      4.06171      0.64089      7.76316         0.013250     -0.017794     -0.006964
      4.32637      0.83064      0.98954        -0.010084     -0.009863     -0.008953
     -1.21557      9.85050     12.30108         0.004907      0.011253      0.011051
      0.97515      2.59573      6.71769        -0.003054      0.006248     -0.016836
      4.40811      3.96510      5.74089         0.007494     -0.012027     -0.016632
      3.81347      3.84991     12.42313        -0.008630      0.006407     -0.017365
      1.81051      2.72132     10.07505        -0.007834      0.026158      0.002184
     -1.91490     10.30626      8.47629         0.001918     -0.013631     -0.012614
     -1.02223      7.30500      7.23054        -0.000638      0.030216     -0.003707
     -1.10984      6.75620      0.61707         0.003406     -0.011525      0.020337
      1.00522      8.30744      2.96653        -0.003749     -0.017320     -0.002120
      1.12606      1.97635      0.17270         0.002454     -0.014334      0.004594
      5.44200      0.76368     11.29440        -0.000779     -0.007262      0.018479
      2.11640      8.68492     13.05281        -0.013597      0.000901     -0.003138
     -2.19688     10.01705      2.02997         0.007843      0.001063     -0.018145
      2.00346      8.58023      6.35914        -0.005073      0.007946      0.012074
      4.35842      6.67064     10.68716        -0.003236     -0.017918      0.007400
      1.75691      5.37059      1.50531        -0.002056      0.006992      0.017166
      4.37760      6.87596      3.83322         0.008386     -0.007853     -0.016184
      1.81162      2.49022      3.49616        -0.006969      0.006437      0.016919
     -1.03359      3.95476      2.55356         0.001652      0.006871      0.005447
      1.27153      5.72664     11.42756        -0.005284     -0.006732     -0.016964
      4.94381      3.72158      9.24154         0.008765      0.004445      0.015555
      2.26682      5.52900      8.25905        -0.004370     -0.004471      0.016033
      0.91027      5.40678      4.73678         0.002684     -0.007365     -0.007840
      3.12088      4.71122     10.22273         0.003423     -0.008907     -0.013395
     -0.06300      2.99298      4.75460        -0.001390      0.000618     -0.001002
     -0.06253      6.34778      2.60396        -0.015920      0.003842     -0.006472
      3.17641     10.72651      0.07697         0.010197      0.013200     -0.014096
      0.05232      9.34500      7.28055        -0.002745     -0.021612      0.003986
     -0.02256      4.01288     12.72770         0.013954      0.030262      0.022830
      3.21475      8.93493     10.28976        -0.002068     -0.000360     -0.005274
      3.00862      0.46640     10.40359         0.003977     -0.006728      0.017061
 -----------------------------------------------------------------------------------
    total drift:                                0.002856      0.000361     -0.001863
